# Excerpts of the magnetic runs: SrMnAg2I8 (part 3 of 3)

These runs are our DFT code's, and start from VASP's structure. Unless another functional is named they are based on r²SCAN, with a Hubbard U where the polymorph has one.

The nominal charges in SrMnAg2I8 are Sr +2, Mn +4, Ag +1 and I -1.

The lowest order's own cell after that relaxation, and its moments over 0.3 μB, polymorph S15
a =   8.8898   0.0017  -0.0127  (Å; length 8.890)
b =  -0.0457 -17.5672  -0.0549  (Å; length 17.567)
c =   4.0754  -3.5238 -22.3771  (Å; length 23.017)
element  fractional position   moment (μB)
Mn       0.7061 0.4876 0.3744  +4.61
Mn       0.4603 0.2903 0.3713  -4.61
Mn       0.4734 0.5151 0.8833  -4.63
Mn       0.2204 0.3162 0.8704  -4.62
Mn       0.2061 0.4876 0.3744  -4.61
Mn       0.9603 0.2903 0.3713  +4.61
Mn       0.9734 0.5151 0.8833  +4.63
Mn       0.7204 0.3162 0.8704  +4.62

Starting structure, polymorph S19, as r²SCAN+rVV10 relaxed it
atoms  volume (Å³ an atom)
24     36.029

Our DFT code, linear response in r²SCAN+U, polymorph S19, in a first state, with U in = Mn 4.0 eV, cell repeated 2×1×1
Crystal: 48 atoms, lattice volume = 1729.379 Å³
Mn (atom 0 and its equivalents): n₀ = 5.2077, χ₀ = -0.0631 eV⁻¹, χ = -0.0544 eV⁻¹, U = 2.542 eV

Our DFT code, linear response in r²SCAN+U, polymorph S19, in the lowest state of the search below, with U in = Mn 2.54 eV, cell repeated 2×1×1
Crystal: 48 atoms, lattice volume = 1729.379 Å³
Mn (atom 0 and its equivalents): n₀ = 5.2458, χ₀ = -0.0800 eV⁻¹, χ = -0.0656 eV⁻¹, U = 2.740 eV

U by element, polymorph S19. The U used comes from the state before the last search, as the mean over that element's sites, and the last column is how far it moves when recalculated in that search's lowest state
element  U used (eV)  from             change (eV)
Mn       2.54         linear response  0.2

Occupation-matrix control in r²SCAN+U, polymorph S19, Mn with 3 electrons: 12 of 12 starts converged, and the lowest 10 end within 1 meV an ion of each other
above lowest (eV an ion)  gap (eV)  moments (μB)
0.0000                    1.06      Mn +4.60,+4.60

Our DFT code, U-ramping in r²SCAN+U, polymorph S19 (some columns)
ramp step   1: up U = 0.0000 eV  F+E_penalty+E_count = -165800.67812576 eV  (n_scf = 26, accepted)
ramp step   2: up U = 0.2500 eV  F+E_penalty+E_count = -165800.59966779 eV  (n_scf = 10, accepted)
ramp step   3: up U = 0.5000 eV  F+E_penalty+E_count = -165800.52313844 eV  (n_scf = 10, accepted)
ramp step   4: up U = 1.0000 eV  F+E_penalty+E_count = -165800.37571561 eV  (n_scf = 11, accepted)
ramp step   5: up U = 1.5000 eV  F+E_penalty+E_count = -165800.23556395 eV  (n_scf = 11, accepted)
ramp step   6: up U = 2.2500 eV  F+E_penalty+E_count = -165800.03834435 eV  (n_scf = 12, accepted)
ramp step   7: up U = 2.5400 eV  F+E_penalty+E_count = -165799.96609540 eV  (n_scf = 10, accepted)

The routes to the ground state at that U, polymorph S19. Each is named for its start, which the run is free to leave. The fillings tried have the nominal charge's count of electrons, or one within an electron of it. Where none of them beat the state that the search began with, an element's lowest filling is that state's
route                          E (eV)         gap (eV)  moments (μB)
lowest of all                  -165799.9661   1.065     Mn +4.60,+4.60
each element's lowest filling  -165799.96609  1.065     Mn +4.60,+4.60
Our code's search              -165799.96609  1.065     Mn +4.60,+4.60
U-ramping                      -165799.9661   1.065     Mn +4.60,+4.60

The state that goes on, after relaxation of the cell and atoms in r²SCAN+U+D4, polymorph S19
state      atoms  volume (Å³ an atom)  space group  E (eV)        gap (eV)  moments (μB)
filling 1  24     36.792               P2_1         -165802.9888  1.096     Mn +4.63,+4.63

The primitive cell to which the supercells and wavevectors below refer, and its spins, polymorph S19
a =  -0.0006  -4.5162   0.0003  (Å; length 4.516)
b = -11.3911  -0.0016  -0.1123  (Å; length 11.392)
c =   3.3127   0.0016 -17.1315  (Å; length 17.449)
element  fractional position   moment (μB)
Mn       0.7875 0.5054 0.4005  +4.63
Mn       0.2868 0.4944 0.5998  +4.63

Collinear spin orders in r²SCAN+U, polymorph S19: the lowest 14 of 24, each against parallel spins in its own supercell (rows of the matrix on the primitive cell)
supercell    spins     above parallel (meV a primitive cell)  gap (eV)
101/011/004  uududdud  -0.148                                 1.12
101/010/004  uuuudddd  -0.136                                 1.12
101/011/004  uuuudddd  -0.127                                 1.11
101/012/004  uuuudddd  -0.127                                 1.12
101/010/004  uuuududd  -0.063                                 1.12
101/012/004  uuuududd  -0.056                                 1.11
100/011/002  uudd      -0.046                                 1.14
101/010/003  uududd    0.002                                  1.12
101/011/003  uududd    0.014                                  1.10
101/011/003  uuuudd    0.099                                  1.08
101/011/002  uudd      0.564                                  1.13
101/010/002  uudd      0.586                                  1.14
101/011/002  uuud      1.821                                  1.10
101/011/003  ududdu    2.257                                  1.13

The order that is called the lowest from here on, polymorph S19
uudd in 100/011/002
It lies 0.102 meV a primitive cell above uududdud in 101/011/004, and is taken because a near-tie goes to the earlier supercell in a fixed list, and to parallel spins.

Heisenberg fit, E = −Σ J s·s′ over pairs of unit spins within 13.5 Å, polymorph S19: 24 orders, rms energy 2.751 meV, rms miss of an order that is left out 0.025 meV
pair   distance (Å)  pairs a cell  J (meV)  error (meV)
Mn–Mn  4.16–4.17     2             1.589    0.003
Mn–Mn  4.52–4.52     2             -0.623   0.003
Mn–Mn  7.62–7.63     2             -0.051   0.003
Mn–Mn  9.03–9.03     2             -0.076   0.002
Mn–Mn  11.39–11.40   4             -0.001   0.002
Mn–Mn  11.82–11.82   2             -0.002   0.004
Mn–Mn  12.25–12.26   4             -0.002   0.002
Mn–Mn  12.82–12.82   2             -0.001   0.003
Mn–Mn  13.07–13.07   2             -0.004   0.002

Our DFT code, HSE06, polymorph S19, the lowest order, run in supercell 100/011/002
Crystal: 48 atoms, lattice volume = 1766.005 Å³
Magnetization: 0.0000 μB (398.0000 up, 398.0000 down)
Absolute magnetization: 20.1213 μB (∫|ρ↑−ρ↓|, with the PAW one-centre terms)
E sigma→0 (E₀):  -331129.065437 eV

Our DFT code, HSE06, polymorph S19, a rival (uu in 100/010/001), run in supercell 100/011/002
Crystal: 48 atoms, lattice volume = 1766.005 Å³
Magnetization: 20.0000 μB (408.0000 up, 388.0000 down)
Absolute magnetization: 20.1328 μB (∫|ρ↑−ρ↓|, with the PAW one-centre terms)
E sigma→0 (E₀):  -331129.065287 eV

That rival above the lowest order, polymorph S19. It is the closest among the orders that fit one supercell with the lowest, kept their moments before the hybrid and differ from it in the fitted pairs' alignments. The hybrid's difference is rounded to a hundredth of a meV
functional  meV a primitive cell
r²SCAN+U    0.046
HSE06       0.070
other orders that lie below that rival in r²SCAN+U and weren't run in HSE06: 6, the nearest within 0.010 meV of the lowest

Classical Monte Carlo on the fitted couplings, without anisotropy, polymorph S19. The order parameter m is the root of the spins' share in their strongest wavevector, and the other columns are the largest cell's. χ is from the net moment's mean square with nothing subtracted, so in a cell with a net moment it grows with the cell
T (K)  m, 576 spins  m, 1152 spins  m, 3120 spins  C (k_B a spin)  χ (μB/T a spin)  net moment / saturation  wavevector
0.364  0.313         0.341          0.255          1.08            0.801            0.004                    0.269 0 0.5
0.483  0.297         0.306          0.227          1.09            0.831            0.005                    0.269 0.1 0.333
0.641  0.299         0.261          0.186          1.10            0.867            0.006                    0.269 0 0.833
0.851  0.288         0.245          0.183          1.32            0.925            0.007                    0.269 0.1 0.833

Peaks in that Monte Carlo, polymorph S19
spins  peak of m's variance (K)  maximum of smoothed C (K)  its height (k_B a spin)
576    0.39                      1.3                        1.14
1152   0.39                      1.3                        1.31
3120   0.42                      1.85                       1.22
peak of m's variance for 8 sets of couplings drawn from the fit's errors, each cooled through half as many temperatures, 576 spins (K): 0.42, 0.41, 0.44, 0.44, 0.66, 0.46, 0.42, 0.43
their standard deviation (K): 0.08
m at the lowest temperature (0.364 K), from the smallest cell to the largest: 0.313, 0.341, 0.255
the largest cell's strongest wavevector at the 3 temperatures below the peak: 0.269 0 0.5 at 1; 0.269 0 0.333 at 1; 0.269 0 0.167 at 1
its highest m there: 0.255, too low to establish an order with one wavevector

The lowest order after its own relaxation in r²SCAN+U+D4, polymorph S19. A supercell has its own k-mesh, so this energy doesn't compare with the primitive cell's
state         atoms  volume (Å³ an atom)  space group  E (eV)         gap (eV)  moments (μB)
lowest order  48     36.824               P2_1         -331606.05807  1.108     Mn +4.63,+4.63,-4.63,-4.63



Our DFT code, the lowest of the runs with spin–orbit coupling, polymorph S19. Fully relativistic potentials give this energy a zero of its own
Magnetization: |M| = 0.0000 μB,  M = (+0.0000, -0.0000, +0.0000) μB
E sigma→0 (E₀):  -331132.565955 eV
--- Hubbard shell moments (per corrected site; Tr N in electrons; μ in μ_B) ---
  shell 0 (Mn): Tr N=5.2359  μ_S=(+4.4974, +0.0513, -1.5102)  μ_L=(+0.0181, +0.0006, -0.0065)  μ=(+4.5154, +0.0519, -1.5167)
  shell 1 (Mn): Tr N=5.2359  μ_S=(+4.4974, +0.0512, -1.5102)  μ_L=(+0.0180, -0.0002, -0.0065)  μ=(+4.5154, +0.0510, -1.5167)
  shell 2 (Mn): Tr N=5.2359  μ_S=(-4.4974, -0.0513, +1.5102)  μ_L=(-0.0181, -0.0006, +0.0065)  μ=(-4.5154, -0.0519, +1.5167)
  shell 3 (Mn): Tr N=5.2359  μ_S=(-4.4974, -0.0512, +1.5102)  μ_L=(-0.0180, +0.0002, +0.0065)  μ=(-4.5154, -0.0510, +1.5167)



Our DFT code, high-frequency dielectric tensor by linear response in HSE06, polymorph S19, and the hybrid's share of exact exchange
  4.039   -0.000   -0.630
 -0.000    4.390    0.004
 -0.630    0.004    6.478
3 / trace = 3 / 14.906 = 0.201
Our DFT code warned that the k-mesh looks too coarse for this response.

On the structure relaxed in r2SCAN+EpsX+D4, polymorph S19 (48 atoms, P2_1, 36.512 Å³ an atom). The gaps are between the points of a coarse k-mesh, and so are upper limits
method and order                E (eV)         gap (eV)  net moment (μB)  moments (μB)
r2SCAN+EpsX+D4, lowest order    -331607.00337  2.337     0.0              Mn +4.62,+4.62,-4.62,-4.62
r2SCAN+EpsX+D4, parallel spins  -331607.00329  2.291     20.0             Mn +4.62,+4.62,+4.62,+4.62
HSE06+D4, lowest order          -331144.42167  1.755     0.0              Mn +4.59,+4.59,-4.59,-4.59

The lowest order's own cell after that relaxation, and its moments over 0.3 μB, polymorph S19
a =  -0.0005  -4.4922   0.0001  (Å; length 4.492)
b =  -8.0716  -0.0008 -17.1872  (Å; length 18.988)
c =  14.7255   0.0020 -16.9793  (Å; length 22.475)
element  fractional position   moment (μB)
Mn       0.7890 0.4534 0.9473  +4.62
Mn       0.2888 0.5467 0.0529  +4.62
Mn       0.7890 0.9534 0.4473  -4.62
Mn       0.2888 0.0467 0.5529  -4.62

Starting structure, polymorph S25, as r²SCAN+rVV10 relaxed it
atoms  volume (Å³ an atom)
24     36.530

Our DFT code, linear response in r²SCAN+U, polymorph S25, in a first state, with U in = Mn 4.0 eV, cell repeated 2×1×1
Crystal: 48 atoms, lattice volume = 1753.451 Å³
Mn (atom 0 and its equivalents): n₀ = 5.2038, χ₀ = -0.0618 eV⁻¹, χ = -0.0535 eV⁻¹, U = 2.499 eV
Mn (atom 1 and its equivalents): n₀ = 5.2041, χ₀ = -0.0617 eV⁻¹, χ = -0.0535 eV⁻¹, U = 2.491 eV

Our DFT code, linear response in r²SCAN+U, polymorph S25, in the lowest state of the search below, with U in = Mn 2.5 eV, cell repeated 2×1×1
Crystal: 48 atoms, lattice volume = 1753.451 Å³
Mn (atom 0 and its equivalents): n₀ = 5.2428, χ₀ = -0.0789 eV⁻¹, χ = -0.0650 eV⁻¹, U = 2.703 eV
Mn (atom 1 and its equivalents): n₀ = 5.2430, χ₀ = -0.0787 eV⁻¹, χ = -0.0649 eV⁻¹, U = 2.695 eV

U by element, polymorph S25. The U used comes from the state before the last search, as the mean over that element's sites, and the last column is how far it moves when recalculated in that search's lowest state
element  U used (eV)  from             change (eV)
Mn       2.5          linear response  0.2

Occupation-matrix control in r²SCAN+U, polymorph S25, Mn with 3 electrons: 12 of 12 starts converged, and the lowest 10 end within 1 meV an ion of each other
above lowest (eV an ion)  gap (eV)  moments (μB)
0.0000                    1.49      Mn +4.63,+4.63

Our DFT code, U-ramping in r²SCAN+U, polymorph S25 (some columns)
ramp step   1: up U = 0.0000 eV  F+E_penalty+E_count = -165800.68013579 eV  (n_scf = 22, accepted)
ramp step   2: up U = 0.2500 eV  F+E_penalty+E_count = -165800.60347030 eV  (n_scf = 10, accepted)
ramp step   3: up U = 0.5000 eV  F+E_penalty+E_count = -165800.52867660 eV  (n_scf = 10, accepted)
ramp step   4: up U = 1.0000 eV  F+E_penalty+E_count = -165800.38457024 eV  (n_scf = 11, accepted)
ramp step   5: up U = 1.5000 eV  F+E_penalty+E_count = -165800.24755069 eV  (n_scf = 11, accepted)
ramp step   6: up U = 2.2500 eV  F+E_penalty+E_count = -165800.05473001 eV  (n_scf = 12, accepted)
ramp step   7: up U = 2.5000 eV  F+E_penalty+E_count = -165799.99371222 eV  (n_scf = 10, accepted)

The routes to the ground state at that U, polymorph S25. Each is named for its start, which the run is free to leave. The fillings tried have the nominal charge's count of electrons, or one within an electron of it. Where none of them beat the state that the search began with, an element's lowest filling is that state's
route                          E (eV)         gap (eV)  moments (μB)
lowest of all                  -165799.99371  1.492     Mn +4.63,+4.63
each element's lowest filling  -165799.99371  1.492     Mn +4.63,+4.63
Our code's search              -165799.99371  1.492     Mn +4.63,+4.63
U-ramping                      -165799.99371  1.492     Mn +4.63,+4.63

The state that goes on, after relaxation of the cell and atoms in r²SCAN+U+D4, polymorph S25
state      atoms  volume (Å³ an atom)  space group  E (eV)         gap (eV)  moments (μB)
filling 1  24     37.533               P1           -165802.93528  1.496     Mn +4.64,+4.65

The primitive cell to which the supercells and wavevectors below refer, and its spins, polymorph S25
a =   4.4449  -0.0216  -0.0005  (Å; length 4.445)
b =  -0.5588  11.3713   0.0421  (Å; length 11.385)
c =  -0.1005  -3.5226  17.8130  (Å; length 18.158)
element  fractional position   moment (μB)
Mn       0.1338 0.7542 0.4948  +4.64
Mn       0.6219 0.7563 0.6894  +4.65

Collinear spin orders in r²SCAN+U, polymorph S25: the lowest 14 of 38, each against parallel spins in its own supercell (rows of the matrix on the primitive cell)
supercell    spins     above parallel (meV a primitive cell)  gap (eV)
100/011/002  uudd      -0.038                                 1.47
101/010/004  uuuddddu  0.520                                  1.45
101/011/004  uuuddddu  0.528                                  1.45
101/012/004  uuuddddu  0.533                                  1.45
101/012/003  uuuddu    0.988                                  1.45
101/011/003  uuuddu    0.989                                  1.45
101/010/004  uuuudddd  1.033                                  1.45
101/011/004  uuuudddd  1.035                                  1.45
101/013/004  uuuudddd  1.039                                  1.45
101/012/004  uuuudddd  1.039                                  1.45
101/010/003  uuuddd    1.243                                  1.45
101/011/003  uuuddd    1.253                                  1.45
101/012/003  uuuddd    1.258                                  1.45
101/011/003  uuuudd    1.661                                  1.45

The order that is called the lowest from here on, polymorph S25
uudd in 100/011/002

Heisenberg fit, E = −Σ J s·s′ over pairs of unit spins within 13.5 Å, polymorph S25: 38 orders, rms energy 2.873 meV, rms miss of an order that is left out 0.012 meV
pair   distance (Å)  pairs a cell  J (meV)  error (meV)
Mn–Mn  4.13–4.13     1             1.212    0.001
Mn–Mn  4.21–4.21     1             1.721    0.002
Mn–Mn  4.44–4.45     2             -0.094   0.001
Mn–Mn  7.48–7.48     1             -0.055   0.002
Mn–Mn  7.61–7.61     1             -0.051   0.002
Mn–Mn  8.89–8.89     2             -0.083   0.001
Mn–Mn  11.37–11.39   3             -0.001   0.001
Mn–Mn  11.59–11.59   1             -0.003   0.002
Mn–Mn  11.64–11.64   1             -0.001   0.001
Mn–Mn  11.73–11.73   1             -0.002   0.002
Mn–Mn  12.00–12.00   2             -0.001   0.001
Mn–Mn  12.44–12.44   2             -0.001   0.001
Mn–Mn  12.62–12.62   1             0.000    0.001
Mn–Mn  12.76–12.76   1             -0.003   0.001
Mn–Mn  12.81–12.81   1             -0.002   0.001
Mn–Mn  13.33–13.33   2             0.009    0.001
Mn–Mn  13.45–13.45   1             -0.003   0.001

Our DFT code, HSE06, polymorph S25, the lowest order, run in supercell 100/011/002
Crystal: 48 atoms, lattice volume = 1801.566 Å³
Magnetization: 0.0000 μB (398.0000 up, 398.0000 down)
Absolute magnetization: 20.1113 μB (∫|ρ↑−ρ↓|, with the PAW one-centre terms)
E sigma→0 (E₀):  -331129.273139 eV

Our DFT code, HSE06, polymorph S25, a rival (uu in 100/010/001), run in supercell 100/011/002
Crystal: 48 atoms, lattice volume = 1801.566 Å³
Magnetization: 20.0000 μB (408.0000 up, 388.0000 down)
Absolute magnetization: 20.1196 μB (∫|ρ↑−ρ↓|, with the PAW one-centre terms)
E sigma→0 (E₀):  -331129.273025 eV

That rival above the lowest order, polymorph S25. It is the closest among the orders that fit one supercell with the lowest, kept their moments before the hybrid and differ from it in the fitted pairs' alignments. The hybrid's difference is rounded to a hundredth of a meV
functional  meV a primitive cell
r²SCAN+U    0.038
HSE06       0.060

Classical Monte Carlo on the fitted couplings, without anisotropy, polymorph S25. The order parameter m is the root of the spins' share in their strongest wavevector, and the other columns are the largest cell's. χ is from the net moment's mean square with nothing subtracted, so in a cell with a net moment it grows with the cell
T (K)  m, 576 spins  m, 1152 spins  m, 3120 spins  C (k_B a spin)  χ (μB/T a spin)  net moment / saturation  wavevector
0.265  0.345         0.447          0.344          1.07            12.1             0.013                    0.115 0.5 0.333
0.352  0.240         0.328          0.266          1.32            12.3             0.016                    0.115 0.5 0.333
0.468  0.243         0.249          0.160          1.05            14.4             0.020                    0.115 0.5 0.833
0.621  0.230         0.211          0.127          0.95            19               0.026                    0.115 0.5 0.5
0.823  0.216         0.178          0.114          0.97            18               0.029                    0.115 0.5 0

Peaks in that Monte Carlo, polymorph S25
spins  peak of m's variance (K)  maximum of smoothed C (K)  its height (k_B a spin)
576    0.28                      0.265                      1.18
1152   0.37                      0.378                      1.11
3120   0.33                      0.352                      1.18
peak of m's variance for 8 sets of couplings drawn from the fit's errors, each cooled through half as many temperatures, 576 spins (K): 0.27, 0.48, 0.41, 0.48, 0.35, 0.47, 0.3, 0.31
their standard deviation (K): 0.09
m at the lowest temperature (0.265 K), from the smallest cell to the largest: 0.345, 0.447, 0.344
the largest cell's strongest wavevector at the 4 temperatures below the peak: 0.115 0.5 0.333 at 2; 0.115 0.5 0.667 at 2
its highest m there: 0.365, too low to establish an order with one wavevector

The lowest order after its own relaxation in r²SCAN+U+D4, polymorph S25. A supercell has its own k-mesh, so this energy doesn't compare with the primitive cell's
state         atoms  volume (Å³ an atom)  space group  E (eV)         gap (eV)  moments (μB)
lowest order  48     37.533               P1           -331605.86755  1.5       Mn +4.64,+4.65,-4.64,-4.65



Our DFT code, the lowest of the runs with spin–orbit coupling, polymorph S25. Fully relativistic potentials give this energy a zero of its own
Magnetization: |M| = 0.0000 μB,  M = (+0.0000, -0.0000, -0.0000) μB
E sigma→0 (E₀):  -331132.434457 eV
--- Hubbard shell moments (per corrected site; Tr N in electrons; μ in μ_B) ---
  shell 0 (Mn): Tr N=5.2348  μ_S=(-1.2380, +4.3534, -1.4317)  μ_L=(-0.0049, +0.0170, -0.0063)  μ=(-1.2429, +4.3704, -1.4379)
  shell 1 (Mn): Tr N=5.2348  μ_S=(-1.2381, +4.3537, -1.4318)  μ_L=(-0.0050, +0.0170, -0.0062)  μ=(-1.2431, +4.3707, -1.4380)
  shell 2 (Mn): Tr N=5.2348  μ_S=(+1.2380, -4.3534, +1.4317)  μ_L=(+0.0049, -0.0170, +0.0063)  μ=(+1.2429, -4.3704, +1.4379)
  shell 3 (Mn): Tr N=5.2348  μ_S=(+1.2381, -4.3537, +1.4318)  μ_L=(+0.0050, -0.0170, +0.0062)  μ=(+1.2431, -4.3707, +1.4380)



Our DFT code, high-frequency dielectric tensor by linear response in HSE06, polymorph S25, and the hybrid's share of exact exchange
  4.117    0.295   -0.186
  0.295    4.462   -0.322
 -0.186   -0.322    4.787
3 / trace = 3 / 13.367 = 0.224
Our DFT code warned that the k-mesh looks too coarse for this response.

On the structure relaxed in r2SCAN+EpsX+D4, polymorph S25 (48 atoms, P1, 37.143 Å³ an atom). The gaps are between the points of a coarse k-mesh, and so are upper limits
method and order                E (eV)         gap (eV)  net moment (μB)  moments (μB)
r2SCAN+EpsX+D4, lowest order    -331606.93815  2.944     0.0              Mn +4.64,+4.65,-4.64,-4.65
r2SCAN+EpsX+D4, parallel spins  -331606.93807  2.941     20.0             Mn +4.64,+4.65,+4.64,+4.65
HSE06+D4, lowest order          -331144.2427   2.278     0.0              Mn +4.61,+4.61,-4.61,-4.61

The lowest order's own cell after that relaxation, and its moments over 0.3 μB, polymorph S25
a =   4.4248  -0.0118  -0.0019  (Å; length 4.425)
b =  -0.6451   7.8285  17.7781  (Å; length 19.436)
c =   1.0627 -22.7014  -0.0774  (Å; length 22.726)
element  fractional position   moment (μB)
Mn       0.1348 0.4951 0.3699  +4.64
Mn       0.6232 0.6893 0.4665  +4.65
Mn       0.1347 0.4951 0.8699  -4.64
Mn       0.6232 0.6893 0.9665  -4.65

Starting structure, polymorph S3, as r²SCAN+rVV10 relaxed it
atoms  volume (Å³ an atom)
24     36.167

Our DFT code, linear response in r²SCAN+U, polymorph S3, in a first state, with U in = Mn 4.0 eV, cell repeated 2×1×1
Crystal: 48 atoms, lattice volume = 1736.006 Å³
Mn (atom 0 and its equivalents): n₀ = 5.2060, χ₀ = -0.0621 eV⁻¹, χ = -0.0537 eV⁻¹, U = 2.518 eV
Mn (atom 1 and its equivalents): n₀ = 5.2037, χ₀ = -0.0611 eV⁻¹, χ = -0.0531 eV⁻¹, U = 2.467 eV

Our DFT code, linear response in r²SCAN+U, polymorph S3, in the lowest state of the search below, with U in = Mn 2.49 eV, cell repeated 2×1×1
Crystal: 48 atoms, lattice volume = 1736.006 Å³
Mn (atom 0 and its equivalents): n₀ = 5.2452, χ₀ = -0.0792 eV⁻¹, χ = -0.0652 eV⁻¹, U = 2.721 eV
Mn (atom 1 and its equivalents): n₀ = 5.2428, χ₀ = -0.0780 eV⁻¹, χ = -0.0646 eV⁻¹, U = 2.670 eV

U by element, polymorph S3. The U used comes from the state before the last search, as the mean over that element's sites, and the last column is how far it moves when recalculated in that search's lowest state
element  U used (eV)  from             change (eV)
Mn       2.49         linear response  0.21

Occupation-matrix control in r²SCAN+U, polymorph S3, Mn with 3 electrons: 12 of 12 starts converged, and the lowest 10 end within 1 meV an ion of each other
above lowest (eV an ion)  gap (eV)  moments (μB)
0.0000                    1.27      Mn +4.62,+4.63

Our DFT code, U-ramping in r²SCAN+U, polymorph S3 (some columns)
ramp step   1: up U = 0.0000 eV  F+E_penalty+E_count = -165800.66178710 eV  (n_scf = 26, accepted)
ramp step   2: up U = 0.2500 eV  F+E_penalty+E_count = -165800.58509517 eV  (n_scf = 10, accepted)
ramp step   3: up U = 0.5000 eV  F+E_penalty+E_count = -165800.51026511 eV  (n_scf = 10, accepted)
ramp step   4: up U = 1.0000 eV  F+E_penalty+E_count = -165800.36605757 eV  (n_scf = 11, accepted)
ramp step   5: up U = 1.5000 eV  F+E_penalty+E_count = -165800.22890159 eV  (n_scf = 11, accepted)
ramp step   6: up U = 2.2500 eV  F+E_penalty+E_count = -165800.03581802 eV  (n_scf = 12, accepted)
ramp step   7: up U = 2.4900 eV  F+E_penalty+E_count = -165799.97711341 eV  (n_scf = 10, accepted)

The routes to the ground state at that U, polymorph S3. Each is named for its start, which the run is free to leave. The fillings tried have the nominal charge's count of electrons, or one within an electron of it. Where none of them beat the state that the search began with, an element's lowest filling is that state's
route                          E (eV)         gap (eV)  moments (μB)
lowest of all                  -165799.97711  1.273     Mn +4.62,+4.63
each element's lowest filling  -165799.97711  1.273     Mn +4.62,+4.63
Our code's search              -165799.97711  1.273     Mn +4.62,+4.63
U-ramping                      -165799.97711  1.273     Mn +4.62,+4.63

The state that goes on, after relaxation of the cell and atoms in r²SCAN+U+D4, polymorph S3
state      atoms  volume (Å³ an atom)  space group  E (eV)         gap (eV)  moments (μB)
filling 1  24     37.071               P1           -165802.94947  1.287     Mn +4.64,+4.65

The primitive cell to which the supercells and wavevectors below refer, and its spins, polymorph S3
a =   4.4318   0.0054   0.0049  (Å; length 4.432)
b =  -0.0622  11.2023   0.0799  (Å; length 11.203)
c =  -0.0084  -3.5108  17.8960  (Å; length 18.237)
element  fractional position   moment (μB)
Mn       0.8088 0.7513 0.5187  +4.64
Mn       0.3087 0.7507 0.7155  +4.65

Collinear spin orders in r²SCAN+U, polymorph S3: the lowest 14 of 31, each against parallel spins in its own supercell (rows of the matrix on the primitive cell)
supercell    spins     above parallel (meV a primitive cell)  gap (eV)
100/011/002  uudd      -0.036                                 1.30
100/011/004  uuuuuudd  -0.017                                 1.30
101/013/004  uududdud  0.817                                  1.30
101/011/004  uududdud  0.820                                  1.30
101/010/004  uuuudddd  0.888                                  1.30
101/011/004  uuuudddd  0.889                                  1.30
101/013/004  uuuudddd  0.890                                  1.30
101/010/003  uududd    1.330                                  1.30
101/012/003  uududd    1.332                                  1.30
101/011/003  uududd    1.333                                  1.30
101/012/003  uuduud    1.360                                  1.30
101/011/003  uuuudd    1.458                                  1.30
101/011/002  uddu      2.512                                  1.30
101/010/002  uddu      2.516                                  1.30

The order that is called the lowest from here on, polymorph S3
uudd in 100/011/002

Heisenberg fit, E = −Σ J s·s′ over pairs of unit spins within 13.5 Å, polymorph S3: 31 orders, rms energy 3.069 meV, rms miss of an order that is left out 0.063 meV
pair   distance (Å)  pairs a cell  J (meV)  error (meV)
Mn–Mn  4.22–4.22     2             1.483    0.009
Mn–Mn  4.43–4.43     2             -0.074   0.008
Mn–Mn  7.55–7.56     2             -0.057   0.007
Mn–Mn  8.86–8.86     2             -0.072   0.005
Mn–Mn  11.20–11.20   2             -0.004   0.006
Mn–Mn  11.31–11.33   2             -0.003   0.007
Mn–Mn  11.65–11.65   2             -0.002   0.009
Mn–Mn  12.03–12.03   2             -0.001   0.005
Mn–Mn  12.07–12.07   2             -0.001   0.005
Mn–Mn  12.58–12.59   2             -0.001   0.007
Mn–Mn  12.92–12.92   1             -0.001   0.009
Mn–Mn  12.97–12.97   1             -0.002   0.009
Mn–Mn  13.30–13.30   2             0.010    0.007

Our DFT code, HSE06, polymorph S3, the lowest order, run in supercell 100/011/002
Crystal: 48 atoms, lattice volume = 1779.431 Å³
Magnetization: 0.0000 μB (398.0000 up, 398.0000 down)
Absolute magnetization: 20.1022 μB (∫|ρ↑−ρ↓|, with the PAW one-centre terms)
E sigma→0 (E₀):  -331129.086148 eV

Our DFT code, HSE06, polymorph S3, a rival (uu in 100/010/001), run in supercell 100/011/002
Crystal: 48 atoms, lattice volume = 1779.431 Å³
Magnetization: 20.0000 μB (408.0000 up, 388.0000 down)
Absolute magnetization: 20.1112 μB (∫|ρ↑−ρ↓|, with the PAW one-centre terms)
E sigma→0 (E₀):  -331129.086044 eV

That rival above the lowest order, polymorph S3. It is the closest among the orders that fit one supercell with the lowest, kept their moments before the hybrid and differ from it in the fitted pairs' alignments. The hybrid's difference is rounded to a hundredth of a meV
functional  meV a primitive cell
r²SCAN+U    0.036
HSE06       0.050
other orders that lie below that rival in r²SCAN+U and weren't run in HSE06: 1, the nearest within 0.019 meV of the lowest

Classical Monte Carlo on the fitted couplings, without anisotropy, polymorph S3. The order parameter m is the root of the spins' share in their strongest wavevector, and the other columns are the largest cell's. χ is from the net moment's mean square with nothing subtracted, so in a cell with a net moment it grows with the cell
T (K)  m, 576 spins  m, 1152 spins  m, 3120 spins  C (k_B a spin)  χ (μB/T a spin)  net moment / saturation  wavevector
0.264  0.460         0.363          0.293          1.05            19.3             0.017                    0.077 0.5 0.333
0.351  0.389         0.325          0.218          1.02            30.1             0.024                    0.038 0.5 0.667
0.466  0.321         0.255          0.174          1.06            21.5             0.024                    0.077 0.5 0.333
0.618  0.287         0.246          0.149          0.95            26.4             0.030                    0.038 0.5 0
0.82   0.257         0.205          0.138          1.01            24.6             0.033                    0.038 0.5 0

Peaks in that Monte Carlo, polymorph S3
spins  peak of m's variance (K)  maximum of smoothed C (K)  its height (k_B a spin)
576    0.65                      0.305                      1.16
1152   0.29                      0.945                      1.03
3120   0.39                      0.434                      1.03
peak of m's variance for 8 sets of couplings drawn from the fit's errors, each cooled through half as many temperatures, 576 spins (K): 0.63, 0.35, 0.42, 0.47, 0.31, 0.64, 0.41, 0.31
their standard deviation (K): 0.13
m at the lowest temperature (0.264 K), from the smallest cell to the largest: 0.460, 0.363, 0.293
the largest cell's strongest wavevector at the 6 temperatures below the peak: 0.038 0.5 0.667 at 2; 0.077 0.5 0.333 at 1; 0.077 0.5 0 at 1; 0.077 0.5 0.833 at 1; others at 1
its highest m there: 0.293, too low to establish an order with one wavevector

The lowest order after its own relaxation in r²SCAN+U+D4, polymorph S3. A supercell has its own k-mesh, so this energy doesn't compare with the primitive cell's
state         atoms  volume (Å³ an atom)  space group  E (eV)        gap (eV)  moments (μB)
lowest order  48     37.195               P1           -331605.9704  1.295     Mn +4.64,+4.65,-4.64,-4.65


Our DFT code, the lowest of the runs with spin–orbit coupling, polymorph S3. Fully relativistic potentials give this energy a zero of its own
Magnetization: |M| = 0.0000 μB,  M = (+0.0000, -0.0000, -0.0000) μB
E sigma→0 (E₀):  -331132.529482 eV
--- Hubbard shell moments (per corrected site; Tr N in electrons; μ in μ_B) ---
  shell 0 (Mn): Tr N=5.2370  μ_S=(-0.1476, +4.4495, -1.6413)  μ_L=(-0.0007, +0.0174, -0.0075)  μ=(-0.1483, +4.4669, -1.6488)
  shell 1 (Mn): Tr N=5.2352  μ_S=(-0.1477, +4.4528, -1.6426)  μ_L=(-0.0005, +0.0165, -0.0067)  μ=(-0.1482, +4.4692, -1.6492)
  shell 2 (Mn): Tr N=5.2370  μ_S=(+0.1476, -4.4495, +1.6413)  μ_L=(+0.0007, -0.0174, +0.0075)  μ=(+0.1483, -4.4669, +1.6488)
  shell 3 (Mn): Tr N=5.2352  μ_S=(+0.1477, -4.4528, +1.6426)  μ_L=(+0.0005, -0.0165, +0.0067)  μ=(+0.1482, -4.4692, +1.6492)



Our DFT code, high-frequency dielectric tensor by linear response in HSE06, polymorph S3, and the hybrid's share of exact exchange
  4.403   -0.006   -0.172
 -0.006    3.807   -0.354
 -0.172   -0.354    5.733
3 / trace = 3 / 13.943 = 0.215
Our DFT code warned that the k-mesh looks too coarse for this response.

On the structure relaxed in r2SCAN+EpsX+D4, polymorph S3 (48 atoms, P1, 36.811 Å³ an atom). The gaps are between the points of a coarse k-mesh, and so are upper limits
method and order                E (eV)         gap (eV)  net moment (μB)  moments (μB)
r2SCAN+EpsX+D4, lowest order    -331606.95638  2.684     0.0              Mn +4.64,+4.65,-4.64,-4.65
r2SCAN+EpsX+D4, parallel spins  -331606.95631  2.677     20.0             Mn +4.64,+4.65,+4.64,+4.65
HSE06+D4, lowest order          -331144.27005  2.015     0.0              Mn +4.60,+4.62,-4.60,-4.62

The lowest order's own cell after that relaxation, and its moments over 0.3 μB, polymorph S3
a =   4.4173  -0.0026  -0.0016  (Å; length 4.417)
b =  -0.1103   7.6827  17.8378  (Å; length 19.422)
c =   0.1646 -22.4750  -0.1174  (Å; length 22.476)
element  fractional position   moment (μB)
Mn       0.8087 0.5181 0.3815  +4.64
Mn       0.3102 0.7146 0.4810  +4.65
Mn       0.8087 0.5180 0.8815  -4.64
Mn       0.3102 0.7146 0.9810  -4.65
